# A search for the first decomposition for F3-1: Ba5MgZnFeAgBr18

Its self-consistent runs, the preliminary ones and those for corrections included. Energies and band edges depend on the cutoff and k-points, and different programs and functionals share no zero
| Program | Functional | Cutoff (eV) | Cell | Å³/atom | k-points | Energy (eV) | Pressure (GPa) | Largest force (eV/Å) |
| --- | --- | --- | --- | --- | --- | --- | --- | --- |
| VASP | r2scan+rvv10 (spin) | 500 | Ag1Br1 | 24.320 | 10 | −32.67743 |  | 0.0000 |
| VASP | r2scan+rvv10 | 600 | Ag1Br1 | 23.739 | 8 | −32.68647 | 0.016 | 0.0000 |
| VASP | r2scan+rvv10 | 600 | Ag1Br1 | 23.739 | 22 | −32.70513 | −0.200 | 0.0000 |
| VASP | r2scan+rvv10 (spin) | 500 | Ba4Br8 | 34.482 | 6 | −244.60674 |  | 0.0300 |
| VASP | r2scan+rvv10 | 600 | Ba4Br8 | 33.643 | 6 | −244.63729 | 0.013 | 0.0059 |
| VASP | r2scan+rvv10 | 600 | Ba4Br8 | 33.643 | 16 | −244.64337 | 0.022 | 0.0074 |
| VASP | r2scan+rvv10 (spin) | 500 | Fe2Br6 | 29.284 | 5 | −114.13127 |  | 0.0897 |
| VASP | r2scan+rvv10 (spin) | 600 | Fe2Br6 | 27.336 | 4 | −114.30787 | 0.033 | 0.0112 |
| VASP | r2scan+rvv10 | 500 | Fe2Br6 | 27.336 | 5 | −110.55120 |  | 1.2291 |
| VASP | r2scan+rvv10 (spin) | 500 | Fe2Br6 | 27.336 | 5 | −114.18031 |  | 0.0159 |
| VASP | r2scan+rvv10 (spin) | 500 | Fe2Br6 | 27.336 | 5 | −114.19034 |  | 0.0582 |
| VASP | r2scan+rvv10 (spin) | 500 | Fe4Br12 | 27.336 | 4 | −228.40756 |  | 0.0180 |
| VASP | r2scan+rvv10 (spin) | 500 | Fe2Br6 | 27.336 | 8 | −114.18069 |  | 0.0163 |
| VASP | r2scan+rvv10 (spin) | 500 | Fe4Br12 | 27.336 | 4 | −228.37767 |  | 0.0575 |
| VASP | r2scan+rvv10 (spin) | 600 | Fe2Br6 | 27.336 | 19 | −114.31915 | −0.231 | 0.0645 |
| VASP | r2scan+rvv10 (spin) | 600 | Fe4Br12 | 27.336 | 10 | −228.66638 | −0.022 | 0.0185 |
| VASP | r2scan+rvv10 (spin) | 500 | Mg1Br2 | 27.920 | 12 | −35.28991 |  | 0.0003 |
| VASP | r2scan+rvv10 | 600 | Mg1Br2 | 26.528 | 9 | −35.29247 | −0.004 | 0.0008 |
| VASP | r2scan+rvv10 | 600 | Mg1Br2 | 26.528 | 38 | −35.30372 | −0.064 | 0.0058 |
| VASP | r2scan+rvv10 (spin) | 500 | Zn16Br32 | 32.265 | 3 | −602.11630 |  | 0.0382 |
| VASP | r2scan+rvv10 | 600 | Zn16Br32 | 28.784 | 3 | −602.57781 | 0.052 | 0.0067 |
| VASP | r2scan+rvv10 | 600 | Zn16Br32 | 28.818 | 3 | −602.57747 | 0.032 | 0.0030 |
| VASP | r2scan+rvv10 | 600 | Zn16Br32 | 28.818 | 5 | −602.65226 | 0.003 | 0.0087 |
| VASP | r2scan+rvv10 (spin) | 500 | Fe2Ag2Br8 | 33.514 | 6 | −179.39764 |  | 0.0682 |
| VASP | r2scan+rvv10 (spin) | 600 | Fe2Ag2Br8 | 31.454 | 4 | −179.61576 | 0.017 | 0.0034 |
| VASP | r2scan+rvv10 | 500 | Fe2Ag2Br8 | 31.454 | 6 | −173.67468 |  | 0.7981 |
| VASP | r2scan+rvv10 (spin) | 500 | Fe2Ag2Br8 | 31.454 | 6 | −179.46802 |  | 0.0121 |
| VASP | r2scan+rvv10 (spin) | 500 | Fe2Ag2Br8 | 31.454 | 6 | −179.49005 |  | 0.0080 |
| VASP | r2scan+rvv10 (spin) | 500 | Fe4Ag4Br16 | 31.454 | 5 | −358.97659 |  | 0.0110 |
| VASP | r2scan+rvv10 (spin) | 500 | Fe2Ag2Br8 | 31.454 | 6 | −179.46428 |  | 0.0121 |
| VASP | r2scan+rvv10 (spin) | 600 | Fe2Ag2Br8 | 31.454 | 12 | −179.66519 | −0.108 | 0.0111 |
| VASP | r2scan+rvv10 (spin) | 500 | Ba4Mg2Br12 | 33.030 | 6 | −315.06217 |  | 0.0301 |
| VASP | r2scan+rvv10 | 600 | Ba4Mg2Br12 | 31.975 | 5 | −315.12002 | 0.023 | 0.0056 |
| VASP | r2scan+rvv10 | 600 | Ba4Mg2Br12 | 31.975 | 14 | −315.12124 | 0.034 | 0.0056 |
| VASP | r2scan+rvv10 (spin) | 500 | Ba4Zn4Br16 | 33.444 | 5 | −395.18723 |  | 0.0724 |
| VASP | r2scan+rvv10 | 600 | Ba4Zn4Br16 | 32.466 | 5 | −395.26262 | 0.011 | 0.0147 |
| VASP | r2scan+rvv10 | 600 | Ba4Zn4Br16 | 32.466 | 12 | −395.26318 | 0.044 | 0.0153 |
| VASP | r2scan+rvv10 (spin) | 500 | Fe1Br2 | 27.953 | 21 | −43.25956 |  | 0.1040 |
| VASP | r2scan+rvv10 (spin) | 600 | Fe1Br2 | 25.203 | 34 | −43.48288 | −0.045 | 0.0106 |
| VASP | r2scan+rvv10 (spin) | 600 | Fe1Br2 | 25.170 | 21 | −43.47901 | −0.066 | 0.0044 |
| VASP | r2scan+rvv10 (spin) | 600 | Fe1Br2 | 25.170 | 78 | −43.35474 | −0.879 | 0.0968 |
| VASP | r2scan+rvv10 | 500 | Fe1Br2 | 25.170 | 53 | −41.77702 |  | 1.3091 |
| VASP | r2scan+rvv10 (spin) | 500 | Fe1Br2 | 25.170 | 53 | −43.29041 |  | 0.0918 |
| VASP | r2scan+rvv10 (spin) | 500 | Fe2Br4 | 25.170 | 30 | −86.85151 |  | 0.0267 |
| VASP | r2scan+rvv10 (spin) | 500 | Fe2Br4 | 25.170 | 46 | −86.84383 |  | 0.0450 |
| VASP | r2scan+rvv10 (spin) | 500 | Fe2Br4 | 25.170 | 32 | −86.57858 |  | 0.0859 |
| VASP | r2scan+rvv10 (spin) | 500 | Fe1Br2 | 25.170 | 60 | −43.28629 |  | 0.0902 |
| VASP | r2scan+rvv10 (spin) | 500 | Fe2Br4 | 25.170 | 34 | −86.85134 |  | 0.0260 |
| VASP | r2scan+rvv10 (spin) | 500 | Fe1Br2 | 25.170 | 60 | −43.28947 |  | 0.0913 |
| VASP | r2scan+rvv10 (spin) | 500 | Fe2Br4 | 25.170 | 50 | −86.84550 |  | 0.0436 |
| VASP | r2scan+rvv10 (spin) | 500 | Fe4Br8 | 25.170 | 20 | −172.93801 |  | 0.2965 |
| VASP | r2scan+rvv10 (spin) | 500 | Fe1Br2 | 25.170 | 57 | −43.29341 |  | 0.0928 |
| VASP | r2scan+rvv10 (spin) | 600 | Fe2Br4 | 25.074 | 11 | −86.92989 | 0.054 | 0.0084 |
| VASP | r2scan+rvv10 (spin) | 600 | Fe2Br4 | 25.026 | 14 | −86.96660 | 0.088 | 0.0112 |
| VASP | r2scan+rvv10 (spin) | 600 | Fe2Br4 | 25.026 | 46 | −86.55971 | −0.243 | 0.0399 |
| VASP | r2scan+rvv10 (spin) | 600 | Fe2Br4 | 25.026 | 91 | −86.56238 | −0.239 | 0.0384 |
| VASP | r2scan+rvv10 (spin) | 600 | Fe2Br4 | 25.049 | 91 | −86.94513 | 0.053 | 0.0136 |
| VASP | r2scan+rvv10 (spin) | 500 | Fe1Br2 | 27.953 | 53 | −43.25395 |  | 0.1001 |
| VASP | r2scan+rvv10 (spin) | 500 | Fe2Br4 | 27.953 | 34 | −86.35913 |  | 0.1101 |
| VASP | r2scan+rvv10 (spin) | 500 | Fe1Br2 | 27.953 | 60 | −43.25279 |  | 0.1001 |
| VASP | r2scan+rvv10 (spin) | 500 | Ag2Br2 | 24.278 | 22 | −65.35922 |  | 0.0236 |
| VASP | r2scan+rvv10 | 600 | Ag2Br2 | 23.610 | 14 | −65.40734 | 0.035 | 0.0174 |
| VASP | r2scan+rvv10 | 600 | Ag2Br2 | 23.610 | 67 | −65.41058 | 0.064 | 0.0176 |
| VASP | r2scan+rvv10 (spin) | 500 | Fe1Br2 | 27.713 | 12 | −43.23833 |  | 0.0829 |
| VASP | r2scan+rvv10 (spin) | 600 | Fe1Br2 | 24.660 | 24 | −43.35146 | 0.010 | 0.0027 |
| VASP | r2scan+rvv10 (spin) | 600 | Fe1Br2 | 24.644 | 24 | −43.35137 | 0.007 | 0.0002 |
| VASP | r2scan+rvv10 | 500 | Fe1Br2 | 24.644 | 31 | −41.86006 |  | 1.3219 |
| VASP | r2scan+rvv10 (spin) | 500 | Fe1Br2 | 24.644 | 31 | −43.30687 |  | 0.0009 |
| VASP | r2scan+rvv10 (spin) | 500 | Fe2Br4 | 24.644 | 43 | −86.82554 |  | 0.0683 |
| VASP | r2scan+rvv10 (spin) | 500 | Fe1Br2 | 24.644 | 38 | −43.30623 |  | 0.0004 |
| VASP | r2scan+rvv10 (spin) | 500 | Fe2Br4 | 24.644 | 19 | −86.61919 |  | 0.0047 |
| VASP | r2scan+rvv10 (spin) | 500 | Fe2Br4 | 24.644 | 39 | −86.46294 |  | 0.0678 |
| VASP | r2scan+rvv10 (spin) | 500 | Fe1Br2 | 24.640 | 47 | −43.28782 |  | 0.0412 |
| VASP | r2scan+rvv10 (spin) | 500 | Fe1Br2 | 24.644 | 24 | −43.29173 |  | 0.0047 |
| VASP | r2scan+rvv10 (spin) | 500 | Fe1Br2 | 24.640 | 47 | −43.28959 |  | 0.0386 |
| VASP | r2scan+rvv10 (spin) | 500 | Fe2Br4 | 24.640 | 38 | −86.84457 |  | 0.0887 |
| VASP | r2scan+rvv10 (spin) | 500 | Fe2Br4 | 24.640 | 38 | −86.83941 |  | 0.0341 |
| VASP | r2scan+rvv10 (spin) | 600 | Fe2Br4 | 25.049 | 13 | −86.94218 | −0.026 | 0.0106 |
| VASP | r2scan+rvv10 (spin) | 600 | Fe2Br4 | 24.980 | 23 | −86.96808 | 0.030 | 0.0035 |
| VASP | r2scan+rvv10 (spin) | 600 | Fe2Br4 | 25.049 | 40 | −86.57691 | −0.464 | 0.1203 |
| VASP | r2scan+rvv10 (spin) | 600 | Fe2Br4 | 25.049 | 85 | −86.57719 | −0.456 | 0.1209 |
| VASP | r2scan+rvv10 (spin) | 600 | Fe2Br4 | 25.077 | 85 | −86.96713 | 0.077 | 0.0174 |
| VASP | r2scan+rvv10 (spin) | 600 | Fe2Br4 | 24.980 | 68 | −86.96903 | 0.156 | 0.0032 |
| VASP | r2scan+rvv10 (spin) | 500 | Fe1Br2 | 27.713 | 28 | −43.25767 |  | 0.0823 |
| VASP | r2scan+rvv10 (spin) | 500 | Fe2Br4 | 27.713 | 34 | −86.74735 |  | 0.0637 |
| VASP | r2scan+rvv10 (spin) | 500 | Fe1Br2 | 27.713 | 29 | −43.26091 |  | 0.0846 |
| VASP | r2scan+rvv10 (spin) | 500 | Fe1Br2 | 24.980 | 56 | −43.28440 |  | 0.0615 |
| VASP | r2scan+rvv10 (spin) | 500 | Fe2Br4 | 24.980 | 28 | −86.45784 |  | 0.0640 |
| VASP | r2scan+rvv10 (spin) | 500 | Fe1Br2 | 24.980 | 56 | −43.28737 |  | 0.0701 |
| VASP | r2scan+rvv10 (spin) | 500 | Fe2Br4 | 24.980 | 28 | −86.84283 |  | 0.0330 |
| VASP | r2scan+rvv10 (spin) | 500 | Fe2Br4 | 24.980 | 28 | −86.85355 |  | 0.0046 |
| VASP | r2scan+rvv10 (spin) | 500 | Fe2Br4 | 24.980 | 28 | −86.85068 |  | 0.0477 |
| VASP | r2scan+rvv10 (spin) | 600 | Fe2Br4 | 24.980 | 68 | −86.96558 | 0.157 | 0.0456 |
